# A pull to the peak of the stress for F1-1: KGdAl8O14

Its self-consistent runs, the preliminary ones and those for corrections included. Energies and band edges depend on the cutoff and k-points, and different programs and functionals share no zero. A gap that is reported also takes in k-points off these meshes
| Program | Functional | Cutoff (eV) | Cell | Å³/atom | k-points | Energy (eV) | Band edges on its mesh (eV) | Pressure (GPa) | Largest force (eV/Å) |
| --- | --- | --- | --- | --- | --- | --- | --- | --- | --- |
| Our DFT code | r2scan+rvv10 (spin) | 500 | K2Gd2Al16O28 | 10.974 | 11 | −46406.39776 | 6.1889 9.6960 | 0.112 | 0.0341 |
| Our DFT code | r2scan+rvv10 (spin) | 500 | K2Gd2Al16O28 | 10.980 | 11 | −46406.39824 | 6.1820 9.6887 | 0.002 | 0.0093 |
| Our DFT code | r2scan+rvv10 (spin) | 500 | K2Gd2Al16O28 | 10.980 | 29 | −46406.39815 | 6.2128 9.6887 | 0.002 | 0.0093 |
| Our DFT code | r2scan+rvv10 (spin) | 500 | K2Gd2Al16O28 | 11.028 | 15 | −46406.35634 | 6.1631 9.6483 | −0.784 | 0.0018 |
| Our DFT code | r2scan+rvv10 (spin) | 500 | K2Gd2Al16O28 | 11.155 | 15 | −46406.29884 | 6.0458 9.4789 | −2.655 | 0.0023 |
| Our DFT code | r2scan+rvv10 (spin) | 500 | K2Gd2Al16O28 | 11.120 | 15 | −46406.32000 | 6.0673 9.4490 | −2.027 | 0.0015 |
| Our DFT code | r2scan+rvv10 (spin) | 500 | K2Gd2Al16O28 | 11.028 | 15 | −46406.32847 | 6.1675 9.6595 | −0.732 | 0.0010 |
| Our DFT code | r2scan+rvv10 (spin) | 500 | K2Gd2Al16O28 | 11.032 | 15 | −46406.35717 | 6.1581 9.6330 | −0.830 | 0.0021 |
| Our DFT code | r2scan+rvv10 (spin) | 500 | K2Gd2Al16O28 | 11.182 | 15 | −46405.77800 | 6.0152 9.4719 | −3.076 | 0.0004 |
| Our DFT code | r2scan+rvv10 (spin) | 500 | K2Gd2Al16O28 | 11.367 | 15 | −46404.11118 | 5.8333 9.2744 | −5.535 | 0.0120 |
| Our DFT code | r2scan+rvv10 (spin) | 500 | K2Gd2Al16O28 | 11.366 | 15 | −46404.11196 | 5.8334 9.2729 | −5.520 | 0.0064 |
| Our DFT code | r2scan+rvv10 (spin) | 500 | K2Gd2Al16O28 | 11.535 | 15 | −46401.70389 | 5.6626 9.0951 | −7.289 | 0.0063 |
| Our DFT code | r2scan+rvv10 (spin) | 500 | K2Gd2Al16O28 | 11.528 | 15 | −46401.70580 | 5.6662 9.1067 | −7.208 | 0.0087 |
| Our DFT code | r2scan+rvv10 (spin) | 500 | K2Gd2Al16O28 | 11.673 | 15 | −46400.95800 | 5.3763 9.9769 | −1.090 | 0.0111 |
| Our DFT code | r2scan+rvv10 (spin) | 500 | K2Gd2Al16O28 | 11.963 | 15 | −46401.32703 | 5.0531 9.5731 | −3.157 | 0.0047 |
| Our DFT code | r2scan+rvv10 (spin) | 500 | K2Gd2Al16O28 | 12.179 | 15 | −46401.41865 | 4.8372 9.2588 | −4.595 | 0.0022 |
| Our DFT code | r2scan+rvv10 (spin) | 500 | K2Gd2Al16O28 | 12.190 | 15 | −46401.41910 | 4.8280 9.2425 | −4.675 | 0.0050 |
| Our DFT code | r2scan+rvv10 (spin) | 500 | K2Gd2Al16O28 | 11.449 | 15 | −46402.97983 | 5.7416 9.1868 | −6.474 | 0.0097 |
| Our DFT code | r2scan+rvv10 (spin) | 500 | K2Gd2Al16O28 | 11.602 | 15 | −46401.83339 | 5.4355 10.1221 | −0.630 | 0.0021 |
| Our DFT code | r2scan+rvv10 (spin) | 500 | K2Gd2Al16O28 | 11.891 | 15 | −46402.16301 | 5.1115 9.7188 | −2.681 | 0.0077 |
| Our DFT code | r2scan+rvv10 (spin) | 500 | K2Gd2Al16O28 | 12.104 | 15 | −46402.24883 | 4.8827 9.4118 | −4.065 | 0.0075 |
| Our DFT code | r2scan+rvv10 (spin) | 500 | K2Gd2Al16O28 | 12.111 | 15 | −46402.24948 | 4.8746 9.4002 | −4.119 | 0.0043 |
| Our DFT code | r2scan+rvv10 (spin) | 500 | K2Gd2Al16O28 | 11.489 | 15 | −46402.35730 | 5.6970 9.1449 | −6.873 | 0.0076 |
| Our DFT code | r2scan+rvv10 (spin) | 500 | K2Gd2Al16O28 | 11.565 | 15 | −46401.03617 | 5.6348 9.0799 | −7.375 | 0.0053 |
| Our DFT code | r2scan+rvv10 (spin) | 500 | K2Gd2Al16O28 | 11.560 | 15 | −46401.04162 | 5.6361 9.0899 | −7.199 | 0.0101 |
| Our DFT code | r2scan+rvv10 (spin) | 500 | K2Gd2Al16O28 | 11.564 | 15 | −46401.04684 | 5.6313 9.1000 | −6.923 | 0.0095 |
| Our DFT code | r2scan+rvv10 (spin) | 500 | K2Gd2Al16O28 | 11.578 | 15 | −46401.05495 | 5.6056 9.1374 | −6.295 | 0.0056 |
| Our DFT code | r2scan+rvv10 (spin) | 500 | K2Gd2Al16O28 | 11.668 | 15 | −46401.22043 | 5.6299 9.2500 | −2.703 | 0.0065 |
| Our DFT code | r2scan+rvv10 (spin) | 500 | K2Gd2Al16O28 | 11.769 | 15 | −46401.23283 | 5.7561 9.2188 | −0.882 | 0.0061 |
| Our DFT code | r2scan+rvv10 (spin) | 500 | K2Gd2Al16O28 | 11.741 | 15 | −46401.26242 | 5.6862 9.1867 | −1.768 | 0.0095 |
| Our DFT code | r2scan+rvv10 (spin) | 500 | K2Gd2Al16O28 | 11.766 | 15 | −46401.27919 | 5.6379 9.1397 | −2.431 | 0.0062 |
| Our DFT code | r2scan+rvv10 (spin) | 500 | K2Gd2Al16O28 | 11.847 | 15 | −46401.30910 | 5.6039 9.0400 | −2.817 | 0.0092 |
| Our DFT code | r2scan+rvv10 (spin) | 500 | K2Gd2Al16O28 | 11.970 | 15 | −46401.33050 | 5.5693 8.9152 | −3.120 | 0.0048 |
| Our DFT code | r2scan+rvv10 (spin) | 500 | K2Gd2Al16O28 | 11.931 | 15 | −46401.33042 | 5.5935 8.9608 | −2.917 | 0.0091 |
| Our DFT code | r2scan+rvv10 (spin) | 500 | K2Gd2Al16O28 | 11.935 | 15 | −46401.33165 | 5.5932 8.9539 | −2.896 | 0.0089 |
